# A search for the first reaction for F1-1: Na2Li3In2Cu3Ag2Sn4S2O12

Its self-consistent runs, the preliminary ones and those for corrections included. Energies and band edges depend on the cutoff and k-points, and different programs and functionals share no zero
| Program | Functional | Cutoff (eV) | Cell | Å³/atom | k-points | Energy (eV) | Pressure (GPa) | Largest force (eV/Å) |
| --- | --- | --- | --- | --- | --- | --- | --- | --- |
| VASP | r2scan+rvv10 (spin) | 500 | In16O24 | 13.093 | 4 | −570.43758 |  | 0.0326 |
| VASP | r2scan+rvv10 | 600 | In16O24 | 13.003 | 3 | −570.41631 | 0.024 | 0.0049 |
| VASP | r2scan+rvv10 | 600 | In16O24 | 13.003 | 8 | −570.43170 | 0.065 | 0.0064 |
| VASP | r2scan+rvv10 (spin) | 500 | Sn2O4 | 12.091 | 15 | −83.33456 |  | 0.0493 |
| VASP | r2scan+rvv10 | 600 | Sn2O4 | 12.034 | 12 | −83.33603 | −0.226 | 0.0032 |
| VASP | r2scan+rvv10 | 600 | Sn2O4 | 12.034 | 42 | −83.34061 | −0.148 | 0.0051 |
| VASP | r2scan+rvv10 (spin) | 500 | Na1In1S2 | 21.059 | 10 | −45.67285 |  | 0.0413 |
| VASP | r2scan+rvv10 | 600 | Na1In1S2 | 20.640 | 8 | −45.62071 | 0.138 | 0.0192 |
| VASP | r2scan+rvv10 | 600 | Na1In1S2 | 20.640 | 35 | −45.68149 | 0.060 | 0.0417 |
| VASP | r2scan+rvv10 (spin) | 500 | Li4Sn2O6 | 9.649 | 15 | −124.83000 |  | 0.0270 |
| VASP | r2scan+rvv10 | 600 | Li4Sn2O6 | 9.570 | 10 | −124.84735 | 0.087 | 0.0088 |
| VASP | r2scan+rvv10 | 600 | Li4Sn2O6 | 9.570 | 60 | −124.85040 | 0.076 | 0.0086 |
| VASP | r2scan+rvv10 (spin) | 500 | Na4S2O8 | 12.435 | 12 | −103.03082 |  | 0.0555 |
| VASP | r2scan+rvv10 | 600 | Na4S2O8 | 12.143 | 7 | −103.09043 | 0.019 | 0.0029 |
| VASP | r2scan+rvv10 | 600 | Na4S2O8 | 12.143 | 28 | −103.09106 | 0.049 | 0.0031 |
| VASP | r2scan+rvv10 (spin) | 500 | Na4In4Sn4O16 | 12.288 | 8 | −346.30389 |  | 0.1001 |
| VASP | r2scan+rvv10 | 600 | Na4In4Sn4O16 | 12.152 | 8 | −346.31914 | 0.001 | 0.0151 |
| VASP | r2scan+rvv10 | 600 | Na4In4Sn4O16 | 12.152 | 20 | −346.32817 | 0.006 | 0.0152 |
| VASP | r2scan+rvv10 (spin) | 500 | In4Cu8S12 | 19.853 | 6 | −280.02666 |  | 0.0705 |
| VASP | r2scan+rvv10 (spin) | 600 | In4Cu8S12 | 19.521 | 9 | −280.13882 | −0.035 | 0.0147 |
| VASP | r2scan+rvv10 (spin) | 600 | In4Cu8S12 | 19.447 | 9 | −280.13743 | 0.089 | 0.0021 |
| VASP | r2scan+rvv10 (spin) | 500 | In4Cu8S12 | 19.521 | 15 | −280.10461 |  | 0.0245 |
| VASP | r2scan+rvv10 | 500 | In4Cu8S12 | 19.521 | 15 | −280.10461 |  | 0.0253 |
| VASP | r2scan+rvv10 | 600 | In4Cu8S12 | 19.521 | 27 | −280.07248 | 0.037 | 0.0259 |
| VASP | r2scan+rvv10 (spin) | 500 | Na2Cu10S6 | 16.087 | 6 | −167.04808 |  | 0.0173 |
| VASP | r2scan+rvv10 | 600 | Na2Cu10S6 | 15.688 | 8 | −167.03317 | −0.006 | 0.0023 |
| VASP | r2scan+rvv10 (spin) | 500 | Na2Cu10S6 | 15.688 | 15 | −167.05952 |  | 0.0102 |
| VASP | r2scan+rvv10 | 500 | Na2Cu10S6 | 15.688 | 15 | −167.05953 |  | 0.0106 |
| VASP | r2scan+rvv10 | 600 | Na2Cu10S6 | 15.688 | 28 | −167.02551 | −0.015 | 0.0064 |
| VASP | r2scan+rvv10 (spin) | 500 | In15Sn1O24 | 13.058 | 6 | −572.08551 |  | 0.0756 |
| VASP | r2scan+rvv10 | 600 | In15Sn1O24 | 13.086 | 6 | −572.06689 | −0.129 | 0.0063 |
| VASP | r2scan+rvv10 | 600 | In15Sn1O24 | 13.086 | 23 | −572.01597 | −0.066 | 0.0042 |
| VASP | r2scan+rvv10 (spin) | 500 | Na6Li6S6O24 | 11.964 | 4 | −314.97034 |  | 0.2891 |
| VASP | r2scan+rvv10 | 600 | Na6Li6S6O24 | 11.415 | 4 | −315.36672 | −0.060 | 0.0264 |
| VASP | r2scan+rvv10 | 600 | Na6Li6S6O24 | 11.415 | 9 | −315.36732 | −0.128 | 0.0253 |
| VASP | r2scan+rvv10 (spin) | 500 | Na3Li1Sn2O6 | 11.455 | 14 | −121.46807 |  | 0.0359 |
| VASP | r2scan+rvv10 | 600 | Na3Li1Sn2O6 | 11.305 | 10 | −121.48380 | 0.090 | 0.0090 |
| VASP | r2scan+rvv10 | 600 | Na3Li1Sn2O6 | 11.305 | 53 | −121.48602 | 0.077 | 0.0083 |
